# Phonons of ZnH3NO5 in DFT: Cs2KZn6H12Au3N6O30

Calculated with VASP (r²SCAN+rVV10) and phonopy.

## The displacements

| Run | Atom | Displacement (Å) | Energy above the undisplaced cell (meV) | Restoring force over displacement (eV/Å²) | Electronic steps |
| --- | --- | --- | --- | --- | --- |
| 1 | H 1 | 0.0000 −0.0104 −0.0171 | 3.83 | 17.240 | 13 |
| 2 | H 1 | 0.0135 0.0148 −0.0000 | 1.24 | 5.899 | 12 |
| 3 | H 1 | 0.0135 −0.0148 0.0000 | 1.48 | 7.732 | 13 |
| 4 | H 5 | 0.0000 −0.0104 −0.0171 | 3.32 | 16.057 | 12 |
| 5 | H 5 | 0.0135 0.0148 −0.0000 | 3.60 | 19.175 | 13 |
| 6 | H 5 | 0.0135 −0.0148 0.0000 | 5.28 | 24.458 | 13 |
| 7 | H 9 | 0.0000 −0.0104 −0.0171 | 3.21 | 17.935 | 12 |
| 8 | H 9 | 0.0135 0.0148 −0.0000 | 1.48 | 7.758 | 13 |
| 9 | H 9 | 0.0135 −0.0148 0.0000 | 1.21 | 5.886 | 10 |
| 10 | H 13 | 0.0000 −0.0104 −0.0171 | 3.17 | 16.563 | 10 |
| 11 | H 13 | 0.0135 0.0148 −0.0000 | 5.28 | 24.478 | 13 |
| 12 | H 13 | 0.0135 −0.0148 0.0000 | 3.61 | 19.158 | 13 |
| 13 | H 17 | 0.0000 −0.0104 −0.0171 | 5.39 | 29.334 | 10 |
| 14 | H 17 | 0.0135 0.0148 −0.0000 | 4.68 | 21.231 | 13 |
| 15 | H 17 | 0.0135 −0.0148 0.0000 | 4.72 | 25.317 | 13 |
| 16 | H 21 | 0.0000 −0.0104 −0.0171 | 5.80 | 26.813 | 10 |
| 17 | H 21 | 0.0135 0.0148 −0.0000 | 4.72 | 25.319 | 13 |
| 18 | H 21 | 0.0135 −0.0148 0.0000 | 4.68 | 21.236 | 13 |
| 19 | N 25 | 0.0000 −0.0104 −0.0171 | 14.29 | 74.003 | 13 |
| 20 | N 25 | 0.0135 0.0148 −0.0000 | 12.76 | 64.085 | 12 |
| 21 | N 25 | 0.0135 −0.0148 0.0000 | 7.71 | 38.803 | 13 |
| 22 | N 29 | 0.0000 −0.0104 −0.0171 | 14.47 | 70.678 | 10 |
| 23 | N 29 | 0.0135 0.0148 −0.0000 | 7.78 | 38.889 | 13 |
| 24 | N 29 | 0.0135 −0.0148 0.0000 | 12.71 | 64.117 | 13 |
| 25 | O 33 | 0.0000 −0.0104 −0.0171 | 6.39 | 30.170 | 13 |
| 26 | O 33 | 0.0135 0.0148 −0.0000 | 3.45 | 16.322 | 13 |
| 27 | O 33 | 0.0135 −0.0148 0.0000 | 5.77 | 28.674 | 13 |
| 28 | O 37 | 0.0000 −0.0104 −0.0171 | 7.66 | 41.518 | 10 |
| 29 | O 37 | 0.0135 0.0148 −0.0000 | 5.57 | 25.819 | 13 |
| 30 | O 37 | 0.0135 −0.0148 0.0000 | 6.94 | 37.645 | 13 |
| 31 | O 41 | 0.0000 −0.0104 −0.0171 | 2.92 | 15.752 | 13 |
| 32 | O 41 | 0.0135 0.0148 −0.0000 | 1.92 | 8.969 | 13 |
| 33 | O 41 | 0.0135 −0.0148 0.0000 | 8.24 | 43.146 | 10 |
| 34 | O 45 | 0.0000 −0.0104 −0.0171 | 6.22 | 33.230 | 12 |
| 35 | O 45 | 0.0135 0.0148 −0.0000 | 5.81 | 28.671 | 10 |
| 36 | O 45 | 0.0135 −0.0148 0.0000 | 3.44 | 16.281 | 13 |
| 37 | O 49 | 0.0000 −0.0104 −0.0171 | 3.30 | 15.740 | 13 |
| 38 | O 49 | 0.0135 0.0148 −0.0000 | 8.21 | 43.051 | 13 |
| 39 | O 49 | 0.0135 −0.0148 0.0000 | 1.90 | 8.938 | 10 |
| 40 | O 53 | 0.0000 −0.0104 −0.0171 | 8.68 | 40.332 | 12 |
| 41 | O 53 | 0.0135 0.0148 −0.0000 | 6.95 | 37.671 | 12 |
| 42 | O 53 | 0.0135 −0.0148 0.0000 | 5.58 | 25.793 | 13 |
| 43 | O 57 | 0.0000 −0.0104 −0.0171 | 10.49 | 48.643 | 13 |
| 44 | O 57 | 0.0135 0.0148 −0.0000 | 3.01 | 13.639 | 13 |
| 45 | O 57 | 0.0135 −0.0148 0.0000 | 2.46 | 13.567 | 13 |
| 46 | O 61 | 0.0000 −0.0104 −0.0171 | 7.41 | 35.803 | 13 |
| 47 | O 61 | 0.0135 0.0148 −0.0000 | 6.04 | 30.945 | 13 |
| 48 | O 61 | 0.0135 −0.0148 0.0000 | 6.90 | 33.266 | 12 |
| 49 | O 65 | 0.0000 −0.0104 −0.0171 | 7.33 | 37.892 | 13 |
| 50 | O 65 | 0.0135 0.0148 −0.0000 | 6.90 | 33.248 | 12 |
| 51 | O 65 | 0.0135 −0.0148 0.0000 | 6.05 | 30.964 | 13 |
| 52 | O 69 | 0.0000 −0.0104 −0.0171 | 10.50 | 55.426 | 12 |
| 53 | O 69 | 0.0135 0.0148 −0.0000 | 2.45 | 13.651 | 13 |
| 54 | O 69 | 0.0135 −0.0148 0.0000 | 3.02 | 13.613 | 13 |
| 55 | Zn 73 | 0.0000 −0.0104 −0.0171 | 1.31 | 7.980 | 12 |
| 56 | Zn 73 | 0.0135 0.0148 −0.0000 | 1.67 | 8.997 | 13 |
| 57 | Zn 73 | 0.0135 −0.0148 0.0000 | 1.78 | 10.087 | 13 |
| 58 | Zn 77 | 0.0000 −0.0104 −0.0171 | 1.91 | 7.740 | 13 |
| 59 | Zn 77 | 0.0135 0.0148 −0.0000 | 1.68 | 9.582 | 13 |
| 60 | Zn 77 | 0.0135 −0.0148 0.0000 | 1.84 | 9.453 | 13 |
| 61 | H 1 | −0.0000 0.0104 0.0171 | 3.20 | 17.952 | 13 |
| 62 | H 1 | −0.0135 −0.0148 0.0000 | 1.03 | 5.479 | 14 |
| 63 | H 1 | −0.0135 0.0148 −0.0000 | 1.70 | 8.145 | 12 |
| 64 | H 5 | −0.0000 0.0104 0.0171 | 3.19 | 16.539 | 13 |
| 65 | H 5 | −0.0135 −0.0148 0.0000 | 3.90 | 18.378 | 10 |
| 66 | H 5 | −0.0135 0.0148 −0.0000 | 5.03 | 27.125 | 13 |
| 67 | H 9 | −0.0000 0.0104 0.0171 | 3.81 | 17.228 | 10 |
| 68 | H 9 | −0.0135 −0.0148 0.0000 | 1.71 | 8.172 | 13 |
| 69 | H 9 | −0.0135 0.0148 −0.0000 | 1.04 | 5.470 | 13 |
| 70 | H 13 | −0.0000 0.0104 0.0171 | 3.34 | 16.078 | 10 |
| 71 | H 13 | −0.0135 −0.0148 0.0000 | 5.04 | 27.144 | 13 |
| 72 | H 13 | −0.0135 0.0148 −0.0000 | 3.89 | 18.364 | 13 |
| 73 | H 17 | −0.0000 0.0104 0.0171 | 5.82 | 26.837 | 13 |
| 74 | H 17 | −0.0135 −0.0148 0.0000 | 3.99 | 22.215 | 10 |
| 75 | H 17 | −0.0135 0.0148 −0.0000 | 5.08 | 23.723 | 10 |
| 76 | H 21 | −0.0000 0.0104 0.0171 | 5.41 | 29.307 | 12 |
| 77 | H 21 | −0.0135 −0.0148 0.0000 | 5.09 | 23.736 | 13 |
| 78 | H 21 | −0.0135 0.0148 −0.0000 | 4.01 | 22.212 | 13 |
| 79 | N 25 | −0.0000 0.0104 0.0171 | 14.61 | 70.639 | 13 |
| 80 | N 25 | −0.0135 −0.0148 0.0000 | 13.10 | 65.343 | 13 |
| 81 | N 25 | −0.0135 0.0148 −0.0000 | 7.98 | 39.637 | 12 |
| 82 | N 29 | −0.0000 0.0104 0.0171 | 14.43 | 74.014 | 13 |
| 83 | N 29 | −0.0135 −0.0148 0.0000 | 7.94 | 39.722 | 12 |
| 84 | N 29 | −0.0135 0.0148 −0.0000 | 13.16 | 65.351 | 13 |
| 85 | O 33 | −0.0000 0.0104 0.0171 | 6.26 | 33.266 | 10 |
| 86 | O 33 | −0.0135 −0.0148 0.0000 | 2.96 | 15.843 | 10 |
| 87 | O 33 | −0.0135 0.0148 −0.0000 | 6.27 | 31.695 | 10 |
| 88 | O 37 | −0.0000 0.0104 0.0171 | 8.69 | 40.327 | 13 |
| 89 | O 37 | −0.0135 −0.0148 0.0000 | 4.93 | 26.704 | 13 |
| 90 | O 37 | −0.0135 0.0148 −0.0000 | 7.55 | 34.858 | 13 |
| 91 | O 41 | −0.0000 0.0104 0.0171 | 3.37 | 15.715 | 13 |
| 92 | O 41 | −0.0135 −0.0148 0.0000 | 1.63 | 8.815 | 13 |
| 93 | O 41 | −0.0135 0.0148 −0.0000 | 8.08 | 38.710 | 13 |
| 94 | O 45 | −0.0000 0.0104 0.0171 | 6.45 | 30.160 | 13 |
| 95 | O 45 | −0.0135 −0.0148 0.0000 | 6.24 | 31.722 | 12 |
| 96 | O 45 | −0.0135 0.0148 −0.0000 | 2.96 | 15.772 | 10 |
| 97 | O 49 | −0.0000 0.0104 0.0171 | 3.00 | 15.762 | 12 |
| 98 | O 49 | −0.0135 −0.0148 0.0000 | 8.12 | 38.675 | 13 |
| 99 | O 49 | −0.0135 0.0148 −0.0000 | 1.64 | 8.791 | 12 |
| 100 | O 53 | −0.0000 0.0104 0.0171 | 7.68 | 41.501 | 13 |
| 101 | O 53 | −0.0135 −0.0148 0.0000 | 7.53 | 34.885 | 10 |
| 102 | O 53 | −0.0135 0.0148 −0.0000 | 4.92 | 26.686 | 13 |
| 103 | O 57 | −0.0000 0.0104 0.0171 | 10.28 | 55.388 | 13 |
| 104 | O 57 | −0.0135 −0.0148 0.0000 | 2.43 | 13.564 | 13 |
| 105 | O 57 | −0.0135 0.0148 −0.0000 | 2.94 | 13.430 | 13 |
| 106 | O 61 | −0.0000 0.0104 0.0171 | 7.33 | 37.902 | 13 |
| 107 | O 61 | −0.0135 −0.0148 0.0000 | 6.22 | 30.370 | 13 |
| 108 | O 61 | −0.0135 0.0148 −0.0000 | 6.64 | 34.453 | 13 |
| 109 | O 65 | −0.0000 0.0104 0.0171 | 7.39 | 35.760 | 10 |
| 110 | O 65 | −0.0135 −0.0148 0.0000 | 6.62 | 34.488 | 10 |
| 111 | O 65 | −0.0135 0.0148 −0.0000 | 6.20 | 30.315 | 10 |
| 112 | O 69 | −0.0000 0.0104 0.0171 | 10.29 | 48.662 | 13 |
| 113 | O 69 | −0.0135 −0.0148 0.0000 | 2.95 | 13.496 | 10 |
| 114 | O 69 | −0.0135 0.0148 −0.0000 | 2.41 | 13.587 | 13 |
| 115 | Zn 73 | −0.0000 0.0104 0.0171 | 1.74 | 7.582 | 10 |
| 116 | Zn 73 | −0.0135 −0.0148 0.0000 | 1.74 | 8.734 | 13 |
| 117 | Zn 73 | −0.0135 0.0148 −0.0000 | 2.04 | 8.784 | 10 |
| 118 | Zn 77 | −0.0000 0.0104 0.0171 | 1.30 | 8.118 | 13 |
| 119 | Zn 77 | −0.0135 −0.0148 0.0000 | 1.98 | 9.037 | 12 |
| 120 | Zn 77 | −0.0135 0.0148 −0.0000 | 1.89 | 8.806 | 13 |

## The run that the report quotes

```
DAV:   7    -0.528997432246E+03   -0.10612E-03   -0.79278E-04   912   0.292E-01    0.247E-02
DAV:   8    -0.528997451071E+03   -0.18825E-04   -0.12754E-04   896   0.188E-01    0.922E-03
DAV:   9    -0.528997457589E+03   -0.65178E-05   -0.57771E-05   680   0.703E-02    0.481E-03
DAV:  10    -0.528997453713E+03    0.38756E-05   -0.12129E-05   576   0.358E-02    0.242E-03
DAV:  11    -0.528997442490E+03    0.11223E-04   -0.25921E-06   416   0.338E-02    0.972E-04
DAV:  12    -0.528997439375E+03    0.31152E-05   -0.11939E-06   416   0.115E-02    0.584E-04
DAV:  13    -0.528997437636E+03    0.17392E-05   -0.64051E-07   400   0.100E-02
   1 F= -.52899744E+03 E0= -.52899744E+03  d E =-.267451E-12
```

```
  FREE ENERGIE OF THE ION-ELECTRON SYSTEM (eV)
  ---------------------------------------------------
  free  energy   TOTEN  =      -528.99743764 eV

  energy  without entropy=     -528.99743764  energy(sigma->0) =     -528.99743764
 POSITION                                       TOTAL-FORCE (eV/Angst)
 -----------------------------------------------------------------------------------
      1.46610     -3.60201     -3.35571         0.004060      0.000903      0.030945
      4.66642     -3.60125     -3.35296        -0.004001     -0.001605      0.029228
      7.86674     -3.60050     -3.35020        -0.000106     -0.005739      0.024587
     11.06705     -3.59974     -3.34745        -0.000883     -0.004831      0.022170
      8.03500      2.11413     -2.53177        -0.006594      0.021980     -0.004926
      4.83739     -4.91586     -2.52117        -0.002818      0.020741     -0.005294
      8.03770     -4.91510     -2.51841        -0.004395     -0.002751     -0.017927
      4.83469      2.11338     -2.53452        -0.000169      0.020743     -0.009350
      3.06666     -1.19443     -4.51567        -0.005664      0.007600      0.024186
      6.26698     -1.19368     -4.51292        -0.001305      0.005166     -0.023501
      9.46729     -1.19292     -4.51016         0.000283      0.005363     -0.022920
      6.26968     -8.22291     -4.49956         0.003043      0.005233     -0.021954
      6.44278     -6.90789     -5.33006        -0.003976     -0.017505      0.004343
      3.23976      0.12059     -5.34616        -0.005402     -0.023100      0.005887
      6.44007      0.12134     -5.34341        -0.005301     -0.017632      0.003910
      9.64039      0.12210     -5.34066        -0.004538     -0.017415      0.005025
      7.83750     -6.28911     -7.63385        -0.003864     -0.023769     -0.006980
     11.03782     -6.28835     -7.63109        -0.005578     -0.023461     -0.007285
      7.83480      0.74013     -7.64720        -0.014490     -0.032272      0.000929
      4.63719     -6.28986     -7.63660         0.004067     -0.030400      0.000303
      9.42747      1.49585     -0.22637        -0.004352      0.024326      0.006723
      6.22986     -5.53414     -0.21577        -0.007508      0.024188      0.006666
      3.02684      1.49434     -0.23188        -0.000752      0.055012      0.035468
      6.22716      1.49509     -0.22913        -0.001721      0.024925      0.007553
      1.06438     -4.41582     -5.59777         0.001874      0.010823     -0.003616
      4.26469     -4.41506     -5.59501         0.001678      0.009713     -0.002963
      7.46501     -4.41431     -5.59226         0.005683     -0.000199     -0.020149
     10.66533     -4.41355     -5.58951         0.002609     -0.002684     -0.018762
      2.65949     -0.36942     -2.25706        -0.211041     -0.657156     -1.319521
      5.85982     -0.37903     -2.27142         0.009576     -0.023986     -0.001194
      9.06014     -0.37828     -2.26866         0.005054     -0.002403      0.014682
      5.86253     -7.40827     -2.25806         0.003431     -0.017931     -0.004716
      2.90018     -1.55519     -2.75603        -0.032269      0.264670      0.297354
      6.10049     -1.55444     -2.75328        -0.001794      0.006739      0.020552
      9.30081     -1.55368     -2.75053        -0.005846     -0.005725      0.017073
     12.50112     -1.55293     -2.74777        -0.014302      0.003170      0.024117
      7.92168      3.08924     -2.44005        -0.006378     -0.045791     -0.020158
      4.72407     -3.94075     -2.42945         0.010233     -0.040351     -0.019930
      7.92439     -3.94000     -2.42669         0.002038     -0.014024     -0.013274
      4.72137      3.08848     -2.44280         0.000015     -0.034334     -0.016695
      2.06383      0.42990     -2.99738         0.050966      0.074637      0.259513
      5.26414      0.43065     -2.99463        -0.003965     -0.005017     -0.002371
      8.46446      0.43141     -2.99187         0.002143     -0.013058     -0.006429
      5.26685     -6.59858     -2.98127         0.003475     -0.011555     -0.002694
      1.30584     -3.24075     -5.11542        -0.009766     -0.005475     -0.028271
      4.50616     -3.23999     -5.11267        -0.008033     -0.005422     -0.026724
      7.70648     -3.23924     -5.10992        -0.008275      0.003325     -0.020099
     10.90679     -3.23848     -5.10716        -0.006925      0.004961     -0.019077
      6.86622      1.80524     -4.88262         0.006252      0.012976     -0.005208
      3.66861     -5.22475     -4.87202         0.005615      0.012599     -0.003524
      6.86892     -5.22399     -4.86927         0.003886      0.012194      0.001301
     10.06924     -5.22324     -4.86652         0.005390      0.015578      0.000131
      3.12698     -0.85447     -5.43879         0.003475      0.034079     -0.008150
      6.32729     -0.85372     -5.43604         0.003835      0.032503      0.018274
      9.52761     -0.85296     -5.43328         0.001746      0.033134      0.018038
      6.33000     -7.88295     -5.42268        -0.000523      0.032095      0.016804
      1.43801     -4.67028     -6.74139         0.002898     -0.022590      0.030648
      4.63833     -4.66952     -6.73864        -0.001552     -0.020925      0.030284
      7.83864     -4.66877     -6.73589        -0.001995     -0.017762      0.041827
     11.03896     -4.66801     -6.73313        -0.000667     -0.017525      0.041205
      7.86618      4.59949     -0.11412        -0.002170      0.035382      0.016685
      4.66857     -2.43050     -0.10352        -0.004635      0.035284      0.013241
      7.86888     -2.42975     -0.10077        -0.003097      0.020591      0.006760
      4.66587      4.59873     -0.11687        -0.004047      0.019558      0.006270
      3.07574     -2.36488     -7.76518        -0.004861     -0.047709     -0.026880
      6.27606     -2.36412     -7.76243        -0.006906     -0.023031     -0.008805
      9.47637     -2.36337     -7.75968        -0.003499     -0.020885     -0.006086
      6.27876     -9.39336     -7.74908         0.000007     -0.022837     -0.008476
      3.03369     -0.12502     -1.13098         0.196180      0.289609      0.752786
      6.23400     -0.12427     -1.12822        -0.004269      0.021852     -0.020911
      9.43432     -0.12351     -1.12547        -0.001618      0.019123     -0.031266
      6.23670     -7.15350     -1.11487         0.004810      0.023806     -0.021924
      7.89103     -8.81396     -6.65965         0.009410      0.003666      0.007592
      4.68801     -1.78548     -6.67576         0.012613      0.003107      0.006552
      7.88833     -1.78473     -6.67300         0.012879     -0.006080     -0.003650
      4.69071     -8.81472     -6.66240         0.010667     -0.006432     -0.002793
      3.08263     -3.00995     -1.19351         0.006186      0.019466     -0.047056
      6.28294     -3.00919     -1.19075         0.008826      0.001953      0.003966
      9.48326     -3.00844     -1.18800         0.009312      0.012985      0.005536
      6.28024      4.02004     -1.20411         0.017637      0.005613      0.002397
 -----------------------------------------------------------------------------------
    total drift:                                0.046435     -0.015322      0.008531
```

## Frequencies at the wave vectors that the supercell holds, in THz

(0.250, 0.500, 0.500): 2.33 2.49 2.73 2.89 3.09 3.49 3.77 3.84 4.25 4.29 4.53 4.62 4.91 5.13 5.49 5.59 5.89 6.14 6.68 6.85 7.61 8.10 9.64 9.97 10.56 11.11 12.50 12.73 13.93 14.44 19.74 20.09 21.99 22.09 22.38 22.43 23.18 23.57 24.30 24.38 24.77 24.82 25.43 25.69 26.27 26.38 31.73 31.80 40.03 40.29 44.84 45.14 49.99 50.19 99.81 99.99 100.49 100.93 107.62 107.82

(0.500, 0.000, 0.000): 2.44 2.47 2.95 2.97 3.75 3.77 4.07 4.10 4.54 4.57 5.12 5.14 5.38 5.40 6.11 6.12 6.60 6.61 7.10 7.11 7.76 7.79 9.44 9.49 10.80 10.80 12.77 12.79 14.56 14.58 19.87 19.92 22.07 22.08 22.49 22.49 23.45 23.52 24.57 24.57 25.22 25.28 26.41 26.46 27.04 27.08 31.69 31.70 39.49 39.50 44.71 44.74 49.80 49.82 99.65 99.68 100.28 100.30 107.50 107.51

Further known sources of error: the phonons' missing dipole–dipole term.
